# Searches of neighbouring compositions: Li2Pb3XeO9

DFT here is VASP in r²SCAN+rVV10. “The potential” is a learned interatomic potential.

Li4Pb3O8, as DFT relaxed it:
P1; a 6.073, b 6.169, c 9.779, α 82.6, β 83.0, γ 73.4
Li 0.837 0.263 0.284
Li 0.431 0.038 0.465
Li 0.358 0.940 0.083
Li 0.970 0.140 0.035
Li 0.035 0.763 0.903
Li 0.005 0.432 0.455
Li 0.235 0.868 0.317
Li 0.662 0.126 0.884
Pb 0.220 0.258 0.763
Pb 0.505 0.523 0.519
Pb 0.358 0.393 0.139
Pb 0.610 0.639 0.875
Pb 0.773 0.786 0.227
Pb 0.891 0.918 0.614
O 0.684 0.334 0.015
O 0.493 0.451 0.740
O 0.551 0.962 0.741
O 0.725 0.834 0.010
O 0.517 0.570 0.285
O 0.447 0.059 0.256
O 0.287 0.707 0.004
O 0.248 0.221 0.978
O 0.230 0.834 0.510
O 0.994 0.989 0.212
O 0.033 0.466 0.256
O 0.271 0.312 0.543
O 0.985 0.055 0.789
O 0.955 0.595 0.763
O 0.796 0.233 0.485
O 0.745 0.743 0.472
Li has 3 to 5 O at 1.82–2.35 Å (uncounted ones from 2.30); Pb has 6 O at 2.06–2.37 Å.

The relaxation of Li4Pb3O8 on the coarser k-mesh, printed by the script:
step   energy/eV  volume/Å³  force/(eV/Å)  pressure/GPa  cycles
   1  -503.33989    339.024        0.3881         3.784       9
   2  -503.45987    346.046        0.0398         0.181      12
   3  -503.46088    346.797        0.0382         0.044      11

VASP's OSZICAR for Li4Pb3O8, on the final 4×4×3 k-mesh:
       N       E                     dE             d eps       ncg     rms          rms(c)
DAV:   1    -0.503524258236E+03   -0.50352E+03   -0.39822E+00 10208   0.194E+01    0.297E+00
DAV:   2    -0.503523209177E+03    0.10491E-02   -0.52545E-01 12984   0.707E+00    0.194E+00
DAV:   3    -0.503526507264E+03   -0.32981E-02   -0.67898E-02 12288   0.216E+00    0.627E-01
DAV:   4    -0.503527285328E+03   -0.77806E-03   -0.96390E-03 12280   0.109E+00    0.161E-01
DAV:   5    -0.503527387500E+03   -0.10217E-03   -0.15822E-03 12688   0.408E-01    0.564E-02
DAV:   6    -0.503527384084E+03    0.34163E-05   -0.19334E-04 12096   0.133E-01    0.270E-02
DAV:   7    -0.503527359917E+03    0.24167E-04   -0.42015E-05  8672   0.625E-02    0.731E-03
DAV:   8    -0.503527356571E+03    0.33460E-05   -0.94026E-06  5616   0.379E-02
   1 F= -.50352736E+03 E0= -.50352736E+03  d E =-.623420E-48

Li4Pb5O12, as DFT relaxed it:
P1; a 6.158, b 6.186, c 7.875, α 91.8, β 100.9, γ 115.3
Li 0.242 0.220 0.928
Li 0.393 0.788 0.401
Li 0.968 0.327 0.593
Li 0.344 0.030 0.697
Pb 0.256 0.740 0.997
Pb 0.770 0.257 0.013
Pb 0.869 0.808 0.332
Pb 0.369 0.303 0.340
Pb 0.677 0.683 0.705
O 0.983 0.615 0.161
O 0.050 0.384 0.863
O 0.549 0.896 0.855
O 0.450 0.120 0.131
O 0.251 0.984 0.458
O 0.474 0.628 0.196
O 0.985 0.119 0.184
O 0.755 0.491 0.482
O 0.540 0.361 0.828
O 0.750 0.960 0.523
O 0.305 0.510 0.530
O 0.064 0.884 0.818
Li has 4 O at 1.83–2.14 Å; Pb has 6 O at 2.11–2.32 Å.

The relaxation of Li4Pb5O12 on the coarser k-mesh, printed by the script:
step   energy/eV  volume/Å³  force/(eV/Å)  pressure/GPa  cycles
   1  -391.98181    258.386        0.4025         3.894      11
   2  -392.07369    264.189        0.0253         0.165      15

VASP's OSZICAR for Li4Pb5O12, on the final 4×4×3 k-mesh:
       N       E                     dE             d eps       ncg     rms          rms(c)
DAV:   1    -0.392083691708E+03   -0.39208E+03   -0.39271E+00  7824   0.195E+01    0.248E+00
DAV:   2    -0.392077999302E+03    0.56924E-02   -0.33916E-01  9576   0.738E+00    0.152E+00
DAV:   3    -0.392080555054E+03   -0.25558E-02   -0.61409E-02  9176   0.256E+00    0.983E-01
DAV:   4    -0.392084043648E+03   -0.34886E-02   -0.17831E-02  9040   0.103E+00    0.161E-01
DAV:   5    -0.392083952372E+03    0.91277E-04   -0.12097E-03  9848   0.440E-01    0.770E-02
DAV:   6    -0.392084029874E+03   -0.77502E-04   -0.42624E-04  9448   0.187E-01    0.461E-02
DAV:   7    -0.392084097702E+03   -0.67828E-04   -0.41129E-05  7824   0.751E-02    0.167E-02
DAV:   8    -0.392084125656E+03   -0.27953E-04   -0.87475E-06  4536   0.398E-02    0.497E-03
DAV:   9    -0.392084129505E+03   -0.38490E-05   -0.47199E-06  4200   0.218E-02
   1 F= -.39208413E+03 E0= -.39208413E+03  d E =-.481918E-39

LiPb2O4, as DFT relaxed it:
Pmc21; a 6.624, b 5.301, c 11.053, α 90.0, β 90.0, γ 90.0
Li 2b 0.500 0.192 0.398
Li 2a 0.000 0.329 0.595
Pb 4c 0.752 0.763 0.499
Pb 2b 0.500 0.718 0.215
Pb 2a 0.000 0.766 0.776
O 2b 0.500 0.538 0.431
O 2a 0.000 0.975 0.589
O 2b 0.500 0.002 0.052
O 2a 0.000 0.489 0.931
O 4c 0.752 0.013 0.343
O 4c 0.217 0.545 0.665
Li has 4 O at 1.87–2.06 Å; Pb has 6 O at 2.15–2.69 Å.

The relaxation of LiPb2O4 on the coarser k-mesh, printed by the script:
step   energy/eV  volume/Å³  force/(eV/Å)  pressure/GPa  cycles
   1  -590.05533    378.804         0.319         3.473       9
   2  -590.17614    387.877        0.0243         0.157      15
   3   -590.1769    388.162        0.0175         0.009      11

VASP's OSZICAR for LiPb2O4, on the final 5×4×2 k-mesh:
       N       E                     dE             d eps       ncg     rms          rms(c)
DAV:   1    -0.590274323378E+03   -0.59027E+03   -0.39804E+00  7328   0.183E+01    0.262E+00
DAV:   2    -0.590239651289E+03    0.34672E-01   -0.48484E-01  9808   0.563E+00    0.153E+00
DAV:   3    -0.590243421433E+03   -0.37701E-02   -0.72292E-02  9352   0.213E+00    0.649E-01
DAV:   4    -0.590244249010E+03   -0.82758E-03   -0.89620E-03  8344   0.118E+00    0.226E-01
DAV:   5    -0.590244700048E+03   -0.45104E-03   -0.19147E-03  9888   0.347E-01    0.577E-02
DAV:   6    -0.590244701863E+03   -0.18147E-05   -0.28296E-04  9528   0.156E-01    0.234E-02
DAV:   7    -0.590244695891E+03    0.59721E-05   -0.63694E-05  7128   0.637E-02
   1 F= -.59024470E+03 E0= -.59024470E+03  d E =-.354937E-38

Li2Pb4O9, as DFT relaxed it:
Cc; a 10.007, b 15.375, c 6.088, α 90.0, β 123.2, γ 90.0
Li 4a 0.081 0.222 0.952
Li 4a 0.915 0.355 0.504
Pb 4a 0.756 0.228 0.050
Pb 4a 0.595 0.419 0.033
Pb 4a 0.270 0.420 0.085
Pb 4a 0.933 0.418 0.041
O 4a 0.511 0.474 0.269
O 4a 0.697 0.307 0.282
O 4a 0.042 0.355 0.867
O 4a 0.344 0.030 0.781
O 4a 0.697 0.355 0.827
O 4a 0.171 0.474 0.298
O 4a 0.860 0.189 0.844
O 4a 0.854 0.130 0.344
O 4a 0.003 0.307 0.311
Li has 4 O at 1.85–2.25 Å; Pb has 6 O at 2.11–2.41 Å.

The relaxation of Li2Pb4O9 on the coarser k-mesh, printed by the script:
step   energy/eV  volume/Å³  force/(eV/Å)  pressure/GPa  cycles
   1  -602.08142    382.217        0.3602         4.233       9
   2  -602.22912    390.766        0.0545         0.171      12
   3  -602.21283    393.277        0.0885        -0.389      12
   4  -602.23361    391.727        0.0237         0.022      12

VASP's OSZICAR for Li2Pb4O9, on the final 4×3×3 k-mesh:
       N       E                     dE             d eps       ncg     rms          rms(c)
DAV:   1    -0.602348889951E+03   -0.60235E+03   -0.52548E+00  7784   0.203E+01    0.326E+00
DAV:   2    -0.602244523966E+03    0.10437E+00   -0.76659E-01  8488   0.114E+01    0.185E+00
DAV:   3    -0.602241215891E+03    0.33081E-02   -0.28497E-01 10016   0.411E+00    0.132E+00
DAV:   4    -0.602249789436E+03   -0.85735E-02   -0.74086E-02 10288   0.149E+00    0.527E-01
DAV:   5    -0.602248073692E+03    0.17157E-02   -0.62745E-03  8520   0.936E-01    0.106E-01
DAV:   6    -0.602248295222E+03   -0.22153E-03   -0.34690E-03  9496   0.326E-01    0.732E-02
DAV:   7    -0.602248319324E+03   -0.24102E-04   -0.21724E-04  9464   0.126E-01    0.226E-02
DAV:   8    -0.602248348532E+03   -0.29209E-04   -0.98683E-05  8072   0.518E-02    0.107E-02
DAV:   9    -0.602248352011E+03   -0.34781E-05   -0.43705E-06  4176   0.202E-02
   1 F= -.60224835E+03 E0= -.60224835E+03  d E =-.464554E-23

Pb3O4, as DFT relaxed it:
P42/mbc; a 8.821, b 8.821, c 6.608, α 90.0, β 90.0, γ 90.0
Pb 8h 0.161 0.856 0.500
Pb 4d 0.000 0.500 0.750
O 8h 0.863 0.406 0.500
O 8g 0.172 0.328 0.750
Pb has 3 or 6 O at 2.15–2.33 Å.

The relaxation of Pb3O4 on the coarser k-mesh, printed by the script:
step   energy/eV  volume/Å³  force/(eV/Å)  pressure/GPa  cycles
   1  -792.21768    529.253        0.0635        -1.133       9
   2  -792.27218    518.736         0.067        -0.239      11
   3  -792.28348    514.179        0.0127         0.021      11

VASP's OSZICAR for Pb3O4, on the final 4×3×3 k-mesh:
       N       E                     dE             d eps       ncg     rms          rms(c)
DAV:   1    -0.792292088523E+03   -0.79229E+03   -0.42488E+00  3948   0.185E+01    0.176E+00
DAV:   2    -0.792298979307E+03   -0.68908E-02   -0.68506E-01  5192   0.450E+00    0.925E-01
DAV:   3    -0.792303780698E+03   -0.48014E-02   -0.57063E-02  5496   0.126E+00    0.494E-01
DAV:   4    -0.792305535855E+03   -0.17552E-02   -0.11548E-02  5432   0.114E+00    0.179E-01
DAV:   5    -0.792305218644E+03    0.31721E-03   -0.20956E-03  5680   0.360E-01    0.428E-02
DAV:   6    -0.792305255538E+03   -0.36893E-04   -0.55644E-04  5392   0.147E-01    0.199E-02
DAV:   7    -0.792305257224E+03   -0.16859E-05   -0.32406E-05  2960   0.551E-02
   1 F= -.79230526E+03 E0= -.79230526E+03  d E =-.376659E-48

PbO2, as DFT relaxed it:
P42/mnm; a 4.964, b 4.964, c 3.413, α 90.0, β 90.0, γ 90.0
Pb 2a 0.000 0.000 0.000
O 4f 0.307 0.307 0.000
Pb has 6 O at 2.16–2.18 Å.

The relaxation of PbO2 on the coarser k-mesh, printed by the script:
step   energy/eV  volume/Å³  force/(eV/Å)  pressure/GPa  cycles
   1  -140.24211     85.017        0.0891         -1.02       9
   2  -140.24897     84.122        0.0162         0.037      10

VASP's OSZICAR for PbO2, on the final 7×5×5 k-mesh:
       N       E                     dE             d eps       ncg     rms          rms(c)
DAV:   1    -0.140243327417E+03   -0.14024E+03   -0.12698E+00  3360   0.169E+01    0.930E-01
DAV:   2    -0.140243872631E+03   -0.54521E-03   -0.63475E-02  4072   0.312E+00    0.488E-01
DAV:   3    -0.140244463065E+03   -0.59043E-03   -0.38542E-03  3472   0.813E-01    0.128E-01
DAV:   4    -0.140244632277E+03   -0.16921E-03   -0.42183E-04  3864   0.206E-01    0.272E-02
DAV:   5    -0.140244623292E+03    0.89840E-05   -0.53127E-05  3728   0.153E-01    0.839E-03
DAV:   6    -0.140244625646E+03   -0.23530E-05   -0.41159E-06  2448   0.214E-02    0.327E-03
DAV:   7    -0.140244624386E+03    0.12595E-05   -0.84931E-07  1736   0.114E-02
   1 F= -.14024462E+03 E0= -.14024462E+03  d E =-.158590E-05

The lowest states of the two searches for Li2Pb4O9, in the potential:
group  atoms  Å³/atom  meV/atom
Cc        30    12.74       0.0
Cc        30    12.74       0.0
P1        30    12.78       1.8
P1        30    12.88       4.4
P1        30    12.89       4.4
P1        30    12.90       4.8
P1        30    12.89       4.8
P1        30    12.79       5.0
P1        30    12.83       6.4
P1        30    12.62      11.1
P1        30    12.34      16.6
P1        30    12.76      17.0

The lowest of them:
Cc; a 9.900, b 15.271, c 6.038, α 90.0, β 123.1, γ 90.0
Li 4a 0.420 0.723 0.048
Li 4a 0.585 0.855 0.495
Pb 4a 0.744 0.728 0.950
Pb 4a 0.905 0.919 0.968
Pb 4a 0.229 0.920 0.915
Pb 4a 0.566 0.918 0.956
O 4a 0.989 0.974 0.732
O 4a 0.803 0.808 0.719
O 4a 0.458 0.856 0.131
O 4a 0.158 0.529 0.222
O 4a 0.801 0.855 0.170
O 4a 0.330 0.976 0.708
O 4a 0.641 0.688 0.155
O 4a 0.645 0.631 0.655
O 4a 0.496 0.808 0.689
Li has 4 O at 1.84–2.25 Å; Pb has 6 O at 2.08–2.40 Å.

The lowest states of the two searches for Li2Pb5O11, in the potential:
group  atoms  Å³/atom  meV/atom
P1        36    12.66       0.0
P1        36    12.66       6.6
P2/m      18    12.69       6.7
P1        36    12.66       9.0
P1        36    12.63       9.7
P1        36    12.73      14.4
Pm        36    12.67      16.7
P1        36    12.76      20.2
Pm        18    12.90      24.2
P1        36    12.85      28.1
Pm        18    12.77      29.9
Pm        18    12.69      31.1

The lowest of them:
P1; a 5.951, b 7.804, c 10.452, α 88.5, β 80.7, γ 72.1
Li 0.556 0.228 0.858
Li 0.444 0.578 0.814
Li 0.556 0.873 0.753
Li 0.312 0.954 0.001
Pb 0.480 0.622 0.154
Pb 0.928 0.834 0.972
Pb 0.054 0.498 0.685
Pb 0.003 0.415 0.337
Pb 0.953 0.340 0.982
Pb 0.065 0.999 0.695
Pb 0.536 0.212 0.524
Pb 0.483 0.143 0.163
Pb 0.535 0.703 0.511
Pb 0.007 0.919 0.333
O 0.661 0.428 0.441
O 0.819 0.119 0.050
O 0.420 0.347 0.706
O 0.056 0.568 0.889
O 0.344 0.413 0.233
O 0.589 0.860 0.085
O 0.307 0.194 0.994
O 0.694 0.637 0.683
O 0.849 0.489 0.165
O 0.956 0.268 0.779
O 0.586 0.490 0.970
O 0.245 0.868 0.854
O 0.193 0.717 0.618
O 0.130 0.805 0.132
O 0.644 0.074 0.334
O 0.759 0.970 0.815
O 0.169 0.347 0.505
O 0.874 0.698 0.398
O 0.141 0.139 0.269
O 0.422 0.978 0.596
O 0.367 0.764 0.340
O 0.900 0.054 0.526
Li has 3 to 5 O at 1.81–2.34 Å; Pb has 6 O at 2.08–2.26 Å.

The lowest states of the two searches for Li2Pb6O13, in the potential:
group  atoms  Å³/atom  meV/atom
P1        42    13.34       0.0
P1        42    12.87       2.7
Cc        42    12.80       2.8
Cm        42    12.92       4.3
R3m       42    12.71       4.7
Cm        21    13.27       5.1
P1        42    13.00       5.7
P1        42    13.32      11.3
C2        42    12.42      13.7
P1        42    12.46      13.9
P1        42    12.45      14.2
P1        42    12.49      14.4

The lowest of them:
P1; a 3.322, b 9.358, c 18.572, α 97.2, β 95.0, γ 100.1
Li 0.965 0.691 0.342
Li 0.980 0.970 0.116
Li 0.527 0.322 0.880
Li 0.491 0.514 0.588
Pb 0.393 0.734 0.181
Pb 0.877 0.426 0.440
Pb 0.101 0.026 0.282
Pb 0.307 0.195 0.536
Pb 0.100 0.284 0.043
Pb 0.743 0.380 0.232
Pb 0.901 0.199 0.727
Pb 0.405 0.992 0.942
Pb 0.621 0.582 0.783
Pb 0.751 0.636 0.991
Pb 0.599 0.813 0.497
Pb 0.192 0.816 0.689
O 0.647 0.051 0.347
O 0.901 0.366 0.552
O 0.848 0.493 0.338
O 0.207 0.510 0.029
O 0.297 0.517 0.204
O 0.066 0.814 0.427
O 0.860 0.742 0.107
O 0.645 0.298 0.117
O 0.955 0.780 0.259
O 0.510 0.971 0.190
O 0.180 0.239 0.245
O 0.975 0.047 0.029
O 0.294 0.271 0.429
O 0.646 0.520 0.887
O 0.316 0.778 0.980
O 0.861 0.969 0.876
O 0.729 0.053 0.520
O 0.770 0.960 0.701
O 0.542 0.243 0.966
O 0.367 0.206 0.650
O 0.132 0.808 0.573
O 0.431 0.193 0.796
O 0.032 0.439 0.747
O 0.604 0.655 0.672
O 0.469 0.569 0.485
O 0.205 0.738 0.795
Li has 3 or 4 O at 1.81–2.19 Å; Pb has 6 O at 2.04–2.42 Å.

The lowest states of the two searches for Li4Pb5O12, in the potential:
group  atoms  Å³/atom  meV/atom
P1        21    12.30       0.0
P1        21    12.30       0.0
P-1       21    12.24       8.9
P1        42    12.22      14.4
P1        42    12.20      15.8
P1        21    11.81      15.8
P1        42    12.12      15.9
P1        21    12.12      18.1
P1        21    11.89      19.0
P1        21    11.89      19.0
P1        42    12.07      19.5
P1        21    12.20      23.6

The lowest of them:
P1; a 6.119, b 6.146, c 7.813, α 91.9, β 100.8, γ 115.5
Li 0.242 0.221 0.927
Li 0.395 0.791 0.402
Li 0.967 0.328 0.592
Li 0.341 0.029 0.695
Pb 0.255 0.740 0.998
Pb 0.770 0.257 0.013
Pb 0.868 0.808 0.331
Pb 0.368 0.304 0.339
Pb 0.677 0.683 0.705
O 0.982 0.614 0.160
O 0.050 0.384 0.865
O 0.549 0.895 0.857
O 0.452 0.118 0.133
O 0.250 0.984 0.456
O 0.475 0.626 0.194
O 0.984 0.120 0.186
O 0.754 0.492 0.481
O 0.542 0.362 0.828
O 0.751 0.958 0.523
O 0.306 0.511 0.530
O 0.063 0.882 0.820
Li has 4 O at 1.82–2.15 Å; Pb has 6 O at 2.09–2.31 Å.

The lowest states of the two searches for Li4Pb7O16, in the potential:
group  atoms  Å³/atom  meV/atom
Pc        54    12.44       0.0
P21       54    12.31       3.4
P1        54    12.45      17.5
C2/m      27    12.50      19.6
P1        54    12.44      19.9
P1        54    12.48      22.2
P1        27    12.88      32.2
P1        54    12.90      32.3
P1        54    12.93      33.0
P1        54    12.94      33.8
P1        54    12.90      34.6
P1        54    12.96      35.5

The lowest of them:
Pc; a 6.053, b 10.117, c 11.017, α 90.0, β 95.2, γ 90.0
Li 2a 0.018 0.690 0.134
Li 2a 0.066 0.056 0.152
Li 2a 0.323 0.892 0.242
Li 2a 0.763 0.862 0.049
Pb 2a 0.042 0.371 0.140
Pb 2a 0.273 0.124 0.408
Pb 2a 0.547 0.618 0.147
Pb 2a 0.297 0.618 0.394
Pb 2a 0.791 0.371 0.387
Pb 2a 0.537 0.132 0.133
Pb 2a 0.801 0.874 0.377
O 2a 0.806 0.042 0.053
O 2a 0.252 0.213 0.217
O 2a 0.521 0.772 0.458
O 2a 0.316 0.973 0.079
O 2a 0.307 0.478 0.065
O 2a 0.054 0.475 0.308
O 2a 0.767 0.277 0.213
O 2a 0.531 0.266 0.475
O 2a 0.026 0.718 0.466
O 2a 0.283 0.711 0.223
O 2a 0.825 0.536 0.068
O 2a 0.557 0.512 0.316
O 2a 0.547 0.025 0.311
O 2a 0.004 0.228 0.475
O 2a 0.772 0.774 0.208
O 2a 0.075 0.976 0.313
Li has 4 O at 1.81–2.04 Å; Pb has 6 O at 2.09–2.29 Å.

The lowest states of the two searches for Li4Pb3O8, in the potential:
group  atoms  Å³/atom  meV/atom
P1        30    11.30       0.0
P1        30    11.30       0.0
P1        30    11.29       0.8
P1        30    11.30       0.8
P21       30    11.47       1.9
P1        30    11.17       1.9
P-1       30    11.37       4.5
P21       30    11.49       5.0
Immm      30    11.64       5.8
P21       30    11.30       9.0
C2        15    11.25      13.7
P21       30    11.34      15.3

The lowest of them:
P1; a 6.027, b 6.105, c 9.728, α 82.6, β 82.9, γ 73.6
Li 0.835 0.261 0.288
Li 0.429 0.038 0.464
Li 0.360 0.941 0.080
Li 0.969 0.150 0.041
Li 0.036 0.764 0.903
Li 0.007 0.432 0.455
Li 0.233 0.867 0.316
Li 0.667 0.124 0.885
Pb 0.221 0.258 0.763
Pb 0.505 0.524 0.520
Pb 0.359 0.393 0.139
Pb 0.610 0.639 0.874
Pb 0.772 0.785 0.225
Pb 0.891 0.917 0.614
O 0.683 0.336 0.014
O 0.492 0.453 0.740
O 0.552 0.961 0.742
O 0.725 0.831 0.010
O 0.519 0.567 0.285
O 0.447 0.059 0.254
O 0.289 0.705 0.004
O 0.248 0.223 0.977
O 0.227 0.831 0.509
O 0.989 0.989 0.213
O 0.033 0.466 0.255
O 0.273 0.312 0.545
O 0.987 0.054 0.785
O 0.954 0.594 0.763
O 0.796 0.233 0.487
O 0.743 0.744 0.473
Li has 3 or 4 O at 1.81–2.21 Å (uncounted ones from 2.26); Pb has 6 O at 2.03–2.37 Å.

The lowest states of the two searches for Li4Pb6O13, in the potential:
group  atoms  Å³/atom  meV/atom
P1        46    13.20       0.0
P1        46    13.29       0.9
P1        46    13.19       2.7
P1        23    13.31       3.5
P1        46    13.32       3.6
P1        23    13.26       4.8
Pm        23    12.92      15.5
P1        23    13.05      16.2
P1        23    13.12      18.6
P1        23    13.58      21.0
P1        23    12.25      26.8
P1        23    13.04      28.2

The lowest of them:
P1; a 8.030, b 8.241, c 9.678, α 102.9, β 100.7, γ 95.4
Li 0.246 0.028 0.675
Li 0.505 0.944 0.593
Li 0.686 0.248 0.687
Li 0.265 0.821 0.942
Li 0.591 0.162 0.342
Li 0.646 0.717 0.929
Li 0.895 0.530 0.282
Li 0.255 0.167 0.009
Pb 0.745 0.851 0.348
Pb 0.267 0.823 0.319
Pb 0.614 0.120 0.950
Pb 0.914 0.938 0.766
Pb 0.688 0.565 0.592
Pb 0.261 0.351 0.323
Pb 0.967 0.229 0.490
Pb 0.186 0.628 0.619
Pb 0.534 0.493 0.154
Pb 0.405 0.397 0.765
Pb 0.994 0.996 0.154
Pb 0.964 0.421 0.972
O 0.912 0.997 0.550
O 0.165 0.127 0.382
O 0.522 0.952 0.400
O 0.269 0.829 0.539
O 0.469 0.154 0.713
O 0.805 0.082 0.279
O 0.661 0.818 0.670
O 0.460 0.275 0.226
O 0.173 0.985 0.840
O 0.607 0.731 0.129
O 0.360 0.660 0.816
O 0.227 0.904 0.128
O 0.371 0.353 0.962
O 0.406 0.474 0.541
O 0.707 0.602 0.378
O 0.055 0.457 0.414
O 0.734 0.312 0.521
O 0.956 0.675 0.679
O 0.308 0.573 0.243
O 0.133 0.368 0.682
O 0.980 0.781 0.263
O 0.671 0.496 0.795
O 0.082 0.236 0.118
O 0.826 0.177 0.833
O 0.752 0.383 0.093
O 0.826 0.898 0.959
Li has 3 or 4 O at 1.86–2.17 Å; Pb has 3 to 6 O at 2.04–2.62 Å (uncounted ones from 2.69).

The lowest states of the two searches for LiPb2O4, in the potential:
group  atoms  Å³/atom  meV/atom
Pmc21     28    13.53       0.0
Pmc21     28    13.53       0.0
P21/m     28    13.49       3.1
P21/m     28    13.49       3.1
C2/m      28    13.43       3.7
P-3m1     14    14.04       6.3
Cm        28    13.45      10.0
P2/m      56    13.37      14.0
P2/m      56    13.37      14.4
P63mc     28    14.24      16.3
Pmn21     28    13.98      22.9
P21       28    13.38      29.6

The lowest of them:
Pmc21; a 6.567, b 5.279, c 10.927, α 90.0, β 90.0, γ 90.0
Li 2b 0.500 0.192 0.898
Li 2a 0.000 0.328 0.096
Pb 4c 0.752 0.763 0.999
Pb 2b 0.500 0.716 0.714
Pb 2a 0.000 0.767 0.276
O 2b 0.500 0.538 0.932
O 2a 0.000 0.974 0.088
O 2b 0.500 0.006 0.553
O 2a 0.000 0.488 0.430
O 4c 0.754 0.011 0.842
O 4c 0.216 0.548 0.166
Li has 4 O at 1.87–2.05 Å; Pb has 6 O at 2.12–2.68 Å.

The lowest states of the two searches for Li2Pb3O8, in the potential:
group  atoms  Å³/atom  meV/atom
P2/m      13    12.31       0.0
P2/m      13    12.31       0.0
C2/c      52    12.42      28.9
C2/m      26    11.57      35.9
C2/m      26    11.57      35.9
P21/m     26    11.57      36.0
P21/m     26    11.57      36.0
Pm        39    11.65      38.2
Pm        39    11.65      38.2
C2/m      52    11.80      41.3
C2/m      52    11.80      41.3
P-1       26    11.87      43.6

The lowest of them:
P2/m; a 5.136, b 3.300, c 9.683, α 90.0, β 102.7, γ 90.0
Li 2m 0.299 0.000 0.061
Pb 2n 0.890 0.500 0.243
Pb 1g 0.500 0.000 0.500
O 2m 0.332 0.000 0.860
O 2n 0.668 0.500 0.408
O 2m 0.151 0.000 0.329
O 2n 0.894 0.500 0.934
Li has 4 O at 1.88–1.99 Å; Pb has 6 O at 2.12–2.24 Å; O–O contacts of 1.48 Å.

The lowest states of the two searches for Li2Pb3XeO7, in the potential:
group  atoms  Å³/atom  meV/atom
Cm        26    16.11       0.0
Cm        26    16.12       0.0
P1        26    16.22       1.7
P1        26    16.18       5.6
P1        26    16.18       5.6
Cc        52    16.18       5.8
Pm        52    15.01      11.8
P1        26    16.21      15.0
Cm        26    16.30      15.3
Pm        26    16.30      15.4
P-1       26    16.21      16.3
P-1       26    16.29      20.4

The lowest of them:
P1; a 6.610, b 7.785, c 8.839, α 87.5, β 68.0, γ 83.3
Li 0.886 0.648 0.593
Li 0.233 0.142 0.092
Li 0.388 0.648 0.593
Li 0.732 0.143 0.094
Pb 0.329 0.354 0.342
Pb 0.499 0.059 0.593
Pb 0.078 0.354 0.844
Pb 0.830 0.354 0.342
Pb 0.998 0.058 0.593
Pb 0.579 0.354 0.844
Xe 0.997 0.807 0.017
Xe 0.421 0.806 0.169
O 0.357 0.153 0.844
O 0.963 0.290 0.093
O 0.218 0.256 0.593
O 0.332 0.517 0.794
O 0.533 0.517 0.393
O 0.274 0.887 0.593
O 0.106 0.156 0.343
O 0.856 0.156 0.843
O 0.462 0.289 0.094
O 0.719 0.256 0.593
O 0.828 0.522 0.799
O 0.034 0.521 0.388
O 0.774 0.886 0.593
O 0.608 0.152 0.343
Li has 3 or 4 O at 1.92–2.06 Å; Pb has 6 O at 2.10–2.28 Å.
